# Powder patterns and thermal motion: Cs2KZn6H12Au3N6O30, polymorph S22

DFT here is VASP in r²SCAN+rVV10.

The nominal charges in Cs2KZn6H12Au3N6O30 are Cs +1, K +1, Zn +2, H +1, Au +1, N +5 and O -2.

Conventional cell of polymorph S22 at 300 K, from DFT's static cell and the learned potential's expansion by zero-point and thermal motion together
| Space group | a (Å) | b | c | α (°) | β | γ |
| --- | --- | --- | --- | --- | --- | --- |
| P1 | 8.419 | 8.702 | 11.952 | 93.9 | 97.4 | 116.8 |

Its highest X-ray peaks from 2θ = 3.1° to 70°, simulated for a wavelength of 1.5406 Å and lines 0.12° wide, each given by the reflection that adds the most at its top, and how far the learned potential's own cell would shift that
| h k l | d (Å) | 2θ (°) | Peak's height (highest = 100) | Shift in 2θ (°) |
| --- | --- | --- | --- | --- |
| 0 0 1 | 11.732 | 7.53 | 100 | −0.02 |
| 0 0 2 | 5.866 | 15.09 | 29 | −0.05 |
| 1 1 0 | 4.407 | 20.13 | 12 | −0.46 |
| 1 1 2 | 3.243 | 27.48 | 14 | −0.58 |
| −2 2 2 | 3.151 | 28.30 | 11 | 0.01 |
| 3 −1 0 | 2.747 | 32.56 | 10 | −0.54 |

Mean square displacements in S22 at 300 K, in the learned potential (Å²)
| H | N | O | K | Zn | Cs | Au |
| --- | --- | --- | --- | --- | --- | --- |
| 0.0386 | 0.0271 | 0.0337 | 0.0335 | 0.0225 | 0.0375 | 0.0198 |

Limits and warnings
Texture, absorption, anomalous scattering and diffuse scattering are left out.
In S22 48% of the rms force at 300 K isn't harmonic, so its values at that temperature and above are rough.
For H in S22 47% of the rms force isn't harmonic at 100 K, so that element's motion is rough from there.
No separate long-range electric term is added to the phonons, so the splitting of longitudinal from transverse optical modes is missing at Γ and rough near it.
Ordinary hydrogen gives neutrons a large incoherent background, and the deuteride's strengths would differ.
